# A shear to the peak of the stress for F1-1: Ca3Sc2Cr2S3F18

Its self-consistent runs, the preliminary ones and those for corrections included. Energies and band edges depend on the program, functional, cutoff and k-points. A gap that is reported also takes in k-points off these meshes
| Program | Functional | Cutoff (eV) | Cell | Å³/atom | k-points | Energy (eV) | Band edges on its mesh (eV) | Pressure (GPa) | Largest force (eV/Å) |
| --- | --- | --- | --- | --- | --- | --- | --- | --- | --- |
| Our DFT code | r2scan+rvv10 (spin) | 500 | Ca6Sc4Cr4S6F36 | 14.462 | 8 | −67669.73590 | 4.5106 7.0208 | 0.098 | 0.1012 |
| Our DFT code | r2scan+rvv10 (spin) | 500 | Ca6Sc4Cr4S6F36 | 14.490 | 8 | −67669.74039 | 4.4796 7.0287 | −0.000 | 0.0085 |
| Our DFT code | r2scan+rvv10 (spin) | 500 | Ca6Sc4Cr4S6F36 | 14.490 | 28 | −67669.74055 | 4.4779 7.0288 | −0.000 | 0.0085 |
| Our DFT code | r2scan+rvv10 (spin) | 500 | Ca6Sc4Cr4S6F36 | 14.490 | 13 | −67669.73056 | 4.4861 7.0257 | 0.016 | 0.0014 |
| Our DFT code | r2scan+rvv10 (spin) | 500 | Ca6Sc4Cr4S6F36 | 14.635 | 13 | −67669.70468 | 4.3556 6.8970 | −0.621 | 0.0009 |
| Our DFT code | r2scan+rvv10 (spin) | 500 | Ca6Sc4Cr4S6F36 | 14.635 | 13 | −67669.70728 | 4.3656 6.9021 | −0.566 | 0.0021 |
| Our DFT code | r2scan+rvv10 (spin) | 500 | Ca6Sc4Cr4S6F36 | 14.635 | 13 | −67669.71225 | 4.3525 6.9220 | −0.516 | 0.0008 |
| Our DFT code | r2scan+rvv10 (spin) | 500 | Ca6Sc4Cr4S6F36 | 14.490 | 13 | −67669.72265 | 4.4774 7.0239 | 0.005 | 0.0019 |
| Our DFT code | r2scan+rvv10 (spin) | 500 | Ca6Sc4Cr4S6F36 | 14.490 | 13 | −67669.72592 | 4.4783 7.0305 | 0.016 | 0.0018 |
| Our DFT code | r2scan+rvv10 (spin) | 500 | Ca6Sc4Cr4S6F36 | 14.494 | 13 | −67669.73075 | 4.4840 7.0225 | −0.001 | 0.0015 |
| Our DFT code | r2scan+rvv10 (spin) | 500 | Ca6Sc4Cr4S6F36 | 14.505 | 13 | −67669.59101 | 4.4963 7.0065 | 0.014 | 0.0019 |
| Our DFT code | r2scan+rvv10 (spin) | 500 | Ca6Sc4Cr4S6F36 | 14.511 | 13 | −67669.59124 | 4.4914 7.0039 | 0.002 | 0.0014 |
| Our DFT code | r2scan+rvv10 (spin) | 500 | Ca6Sc4Cr4S6F36 | 14.534 | 13 | −67669.20878 | 4.4917 6.9896 | 0.235 | 0.0015 |
| Our DFT code | r2scan+rvv10 (spin) | 500 | Ca6Sc4Cr4S6F36 | 14.603 | 13 | −67669.21444 | 4.4342 6.9406 | 0.018 | 0.0023 |
| Our DFT code | r2scan+rvv10 (spin) | 500 | Ca6Sc4Cr4S6F36 | 14.609 | 13 | −67669.21457 | 4.4281 6.9366 | −0.000 | 0.0011 |
| Our DFT code | r2scan+rvv10 (spin) | 500 | Ca6Sc4Cr4S6F36 | 14.707 | 13 | −67668.85166 | 4.4402 6.8881 | 0.008 | 0.0014 |
| Our DFT code | r2scan+rvv10 (spin) | 500 | Ca6Sc4Cr4S6F36 | 14.697 | 13 | −67668.86998 | 4.4582 6.8706 | −0.005 | 0.0020 |
| Our DFT code | r2scan+rvv10 (spin) | 500 | Ca6Sc4Cr4S6F36 | 14.666 | 13 | −67668.88017 | 4.4820 6.8307 | −0.016 | 0.0022 |
| Our DFT code | r2scan+rvv10 (spin) | 500 | Ca6Sc4Cr4S6F36 | 14.681 | 13 | −67668.88327 | 4.4768 6.8453 | 0.007 | 0.0020 |
| Our DFT code | r2scan+rvv10 (spin) | 500 | Ca6Sc4Cr4S6F36 | 14.681 | 13 | −67668.88404 | 4.4770 6.8381 | 0.005 | 0.0008 |
| Our DFT code | r2scan+rvv10 (spin) | 500 | Ca6Sc4Cr4S6F36 | 14.684 | 13 | −67668.88440 | 4.4753 6.8315 | 0.002 | 0.0016 |
| Our DFT code | r2scan+rvv10 (spin) | 500 | Ca6Sc4Cr4S6F36 | 14.560 | 13 | −67669.41559 | 4.4612 6.9672 | −0.054 | 0.0011 |
| Our DFT code | r2scan+rvv10 (spin) | 500 | Ca6Sc4Cr4S6F36 | 14.545 | 13 | −67669.41585 | 4.4749 6.9784 | −0.004 | 0.0018 |
| Our DFT code | r2scan+rvv10 (spin) | 500 | Ca6Sc4Cr4S6F36 | 14.658 | 13 | −67669.00132 | 4.4284 6.9049 | −0.013 | 0.0015 |
| Our DFT code | r2scan+rvv10 (spin) | 500 | Ca6Sc4Cr4S6F36 | 14.654 | 13 | −67669.00139 | 4.4323 6.9076 | −0.000 | 0.0016 |
| Our DFT code | r2scan+rvv10 (spin) | 500 | Ca6Sc4Cr4S6F36 | 14.631 | 13 | −67669.11085 | 4.4258 6.9218 | 0.001 | 0.0021 |
| Our DFT code | r2scan+rvv10 (spin) | 500 | Ca6Sc4Cr4S6F36 | 14.676 | 13 | −67668.88744 | 4.4473 6.8977 | −0.002 | 0.0019 |
| Our DFT code | r2scan+rvv10 (spin) | 500 | Ca6Sc4Cr4S6F36 | 14.675 | 13 | −67668.88749 | 4.4503 6.8988 | −0.000 | 0.0017 |
